# Local structure and the atoms' vibrations: Fe5Pd4O2F14, polymorph S6

The nominal charges in Fe5Pd4O2F14 are Fe +2, Pd +2, O -2 and F -1.

Local structure and the atoms' vibrations of polymorph S6: near contacts, from the learned potential's harmonic phonons
| Pair | Contacts in the primitive cell | Mean length (Å) | Static variance (Å²) | Thermal σ² at 20 K (Å²) | At 300 K | Range of lengths (Å) | Range of σ² at 300 K |
| --- | --- | --- | --- | --- | --- | --- | --- |
| Fe–O | 4 | 1.897 | 0.0000 | 0.0025 | 0.0032 | 1.897 to 1.898 | 0.0032 to 0.0032 |
| Pd–O | 12 | 2.011 | 0.0001 | 0.0025 | 0.0032 | 1.996 to 2.021 | 0.0030 to 0.0035 |
| Fe–F | 52 | 1.930 | 0.0007 | 0.0027 | 0.0037 | 1.874 to 1.983 | 0.0029 to 0.0049 |
| Pd–F | 4 | 1.986 | 0.0000 | 0.0023 | 0.0030 | 1.985 to 1.988 | 0.0030 to 0.0030 |

The atoms' vibrations in S6, where β is the reduced partition function ratio for a nominal isotope one unit heavier than the element's mean mass
| Element | Kinetic energy at 300 K (meV) | Mean force constant (N/m) | 1000 ln β per mass unit at 300 K | At 600 K |
| --- | --- | --- | --- | --- |
| O | 56.08 | 244 | 39.38 | 10.64 |
| F | 46.45 | 125 | 14.84 | 3.92 |
| Fe | 45.24 | 304 | 4.40 | 1.15 |
| Pd | 41.63 | 252 | 1.03 | 0.27 |

Limits and warnings
The motion is harmonic, so the peaks are symmetric. These values have no error bar of their own.
The potential has no spins, so magnetic order, its heat capacity and its coupling to the lattice are left out.
For Fe in S6 41% of the rms force isn't harmonic at 600 K, so that element's motion is rough from there.
No separate long-range electric term is added to the phonons, so the splitting of longitudinal from transverse optical modes is missing at Γ and rough near it.

Wall time and hardware
The phonons, the pair distributions and the neutron spectra together, in the learned potential, for S6 (50 atoms in the cell): 86 s on one H100 and 20 CPU cores, both shared with up to five other calculations.
